# A search under pressure: Lu6GeAu

DFT here is VASP in r²SCAN+rVV10.

S37 at 5 GPa, as DFT relaxed it:
C2; a 15.857, b 5.776, c 10.851, α 90.0, β 130.5, γ 90.0
Lu 4c 0.087 0.241 0.973
Lu 4c 0.396 0.229 0.818
Lu 4c 0.863 0.049 0.335
Lu 4c 0.971 0.491 0.618
Lu 4c 0.174 0.751 0.949
Lu 4c 0.277 0.738 0.595
Ge 4c 0.959 0.983 0.664
Au 4c 0.795 0.520 0.256
Lu has 11 to 13 neighbours at 2.82–3.85 Å; Ge has 9 neighbours at 2.84–3.20 Å; Au has 9 neighbours at 2.82–3.17 Å.

VASP's OSZICAR for S37 at 5 GPa, and the stress from its OUTCAR, to which the script adds a correction for the finite basis (the Pulay stress):
       N       E                     dE             d eps       ncg     rms          rms(c)
DAV:   1    -0.580762132125E+03   -0.58076E+03   -0.56200E+00 32880   0.184E+01    0.403E+00
DAV:   2    -0.580751226036E+03    0.10906E-01   -0.11863E+00 38220   0.211E+01    0.278E+00
DAV:   3    -0.580775273503E+03   -0.24047E-01   -0.41161E-01 37740   0.986E+00    0.194E+00
DAV:   4    -0.580803876640E+03   -0.28603E-01   -0.25810E-01 35655   0.539E+00    0.745E-01
DAV:   5    -0.580812294970E+03   -0.84183E-02   -0.11607E-01 31830   0.796E+00    0.409E-01
DAV:   6    -0.580818003140E+03   -0.57082E-02   -0.59124E-02 30210   0.320E+00    0.189E-01
DAV:   7    -0.580824793064E+03   -0.67899E-02   -0.60481E-02 34335   0.175E+00    0.221E-01
DAV:   8    -0.580826470837E+03   -0.16778E-02   -0.17492E-02 31530   0.144E+00    0.105E-01
DAV:   9    -0.580829118739E+03   -0.26479E-02   -0.19649E-02 44430   0.568E-01    0.482E-02
DAV:  10    -0.580829792295E+03   -0.67356E-03   -0.32284E-03 39915   0.242E-01    0.354E-02
DAV:  11    -0.580829879541E+03   -0.87246E-04   -0.54743E-04 30510   0.189E-01    0.216E-02
DAV:  12    -0.580829956571E+03   -0.77030E-04   -0.30215E-04 30330   0.157E-01    0.134E-02
DAV:  13    -0.580829928216E+03    0.28356E-04   -0.11963E-04 24975   0.112E-01    0.145E-02
DAV:  14    -0.580829934337E+03   -0.61211E-05   -0.77523E-05 22530   0.685E-02    0.133E-02
DAV:  15    -0.580829957483E+03   -0.23147E-04   -0.78669E-06 16890   0.630E-02    0.104E-02
DAV:  16    -0.580829949080E+03    0.84034E-05   -0.48582E-06 15015   0.456E-02    0.687E-03
DAV:  17    -0.580829954124E+03   -0.50442E-05   -0.43157E-06 15285   0.315E-02    0.458E-03
DAV:  18    -0.580829959200E+03   -0.50755E-05   -0.11165E-05 20955   0.231E-02    0.364E-03
DAV:  19    -0.580829958576E+03    0.62370E-06   -0.11057E-05 18825   0.153E-02
   1 F= -.58082996E+03 E0= -.58079704E+03  d E =-.658315E-01
  in kB      47.62363    47.72229    47.40034    -0.00000    -0.00000     0.00625
  external pressure =       47.58 kB  Pullay stress =        0.00 kB

S25 at 5 GPa, as DFT relaxed it:
C2; a 17.762, b 11.806, c 11.121, α 90.0, β 102.1, γ 90.0
Lu 4c 0.505 0.944 0.671
Lu 4c 0.255 0.806 0.920
Lu 4c 0.597 0.224 0.717
Lu 4c 0.348 0.022 0.470
Lu 4c 0.153 0.013 0.409
Lu 4c 0.405 0.231 0.657
Lu 2a 0.500 0.899 0.000
Lu 4c 0.249 0.857 0.249
Lu 4c 0.601 0.754 0.533
Lu 4c 0.351 0.992 0.782
Lu 4c 0.149 0.993 0.715
Lu 4c 0.244 0.802 0.579
Lu 4c 0.594 0.737 0.845
Lu 4c 0.404 0.722 0.784
Lu 4c 0.506 0.444 0.172
Lu 4c 0.846 0.027 0.972
Lu 4c 0.655 0.018 0.910
Lu 2b 0.500 0.397 0.500
Lu 4c 0.599 0.258 0.030
Ge 2a 0.500 0.634 0.000
Ge 4c 0.250 0.141 0.611
Ge 4c 0.250 0.113 0.251
Ge 2b 0.500 0.134 0.500
Au 4c 0.499 0.112 0.864
Au 4c 0.501 0.612 0.636
Au 4c 0.750 0.142 0.121
Lu has 13 or 14 neighbours at 2.84–3.88 Å; Ge has 8 or 9 neighbours at 2.84–3.12 Å; Au has 8 neighbours at 2.86–2.99 Å.

VASP's OSZICAR for S25 at 5 GPa, and the stress from its OUTCAR, to which the script adds a correction for the finite basis (the Pulay stress):
       N       E                     dE             d eps       ncg     rms          rms(c)
DAV:   1    -0.174489682528E+04   -0.17449E+04   -0.28172E+01 33512   0.365E+01    0.137E+01
DAV:   2    -0.174260780634E+04    0.22890E+01   -0.15961E+01 29656   0.309E+01    0.702E+00
DAV:   3    -0.174230338251E+04    0.30442E+00   -0.38008E+00 29560   0.126E+01    0.685E+00
DAV:   4    -0.174238683092E+04   -0.83448E-01   -0.12294E+00 28440   0.840E+00    0.613E+00
DAV:   5    -0.174243898025E+04   -0.52149E-01   -0.44286E-01 25104   0.124E+01    0.289E+00
DAV:   6    -0.174248251137E+04   -0.43531E-01   -0.50350E-01 27968   0.643E+00    0.102E+00
DAV:   7    -0.174251323874E+04   -0.30727E-01   -0.39821E-01 27384   0.472E+00    0.640E-01
DAV:   8    -0.174253828187E+04   -0.25043E-01   -0.27454E-01 29376   0.343E+00    0.514E-01
DAV:   9    -0.174255749179E+04   -0.19210E-01   -0.21659E-01 25672   0.246E+00    0.443E-01
DAV:  10    -0.174256236921E+04   -0.48774E-02   -0.65984E-02 26640   0.228E+00    0.197E-01
DAV:  11    -0.174257403661E+04   -0.11667E-01   -0.98470E-02 27752   0.105E+00    0.324E-01
DAV:  12    -0.174257810307E+04   -0.40665E-02   -0.39635E-02 24664   0.848E-01    0.161E-01
DAV:  13    -0.174258294919E+04   -0.48461E-02   -0.48181E-02 33992   0.352E-01    0.148E-01
DAV:  14    -0.174258329310E+04   -0.34391E-03   -0.32926E-03 26224   0.197E-01    0.162E-01
DAV:  15    -0.174258349588E+04   -0.20279E-03   -0.15423E-03 18552   0.170E-01    0.166E-01
DAV:  16    -0.174258354565E+04   -0.49774E-04   -0.35653E-04 17152   0.191E-01    0.167E-01
DAV:  17    -0.174258329245E+04    0.25320E-03   -0.17233E-04 19592   0.781E-01    0.124E-01
DAV:  18    -0.174258394819E+04   -0.65573E-03   -0.20180E-03 24856   0.191E+00    0.135E-01
DAV:  19    -0.174258372400E+04    0.22419E-03   -0.10456E-03 23432   0.101E+00    0.666E-02
DAV:  20    -0.174258365638E+04    0.67615E-04   -0.20013E-04 20704   0.459E-01    0.550E-02
DAV:  21    -0.174258362893E+04    0.27459E-04   -0.23162E-04 21528   0.201E-01    0.509E-02
DAV:  22    -0.174258360828E+04    0.20649E-04   -0.40407E-04 18240   0.306E-01    0.257E-02
DAV:  23    -0.174258359579E+04    0.12488E-04   -0.17629E-04 16712   0.117E-01    0.205E-02
DAV:  24    -0.174258361976E+04   -0.23976E-04   -0.39145E-04 20824   0.590E-02    0.180E-02
DAV:  25    -0.174258362891E+04   -0.91434E-05   -0.20333E-04 19176   0.346E-02    0.194E-02
DAV:  26    -0.174258363614E+04   -0.72349E-05   -0.72495E-05 16168   0.226E-02
   1 F= -.17425836E+04 E0= -.17424785E+04  d E =-.210218E+00
  in kB      48.16064    48.58320    46.85732    -0.00000     0.00000     0.88607
  external pressure =       47.87 kB  Pullay stress =        0.00 kB

Lu5Ge3 at 5 GPa, as DFT relaxed it:
P63/mcm; a 8.110, b 8.110, c 6.019, α 90.0, β 90.0, γ 120.0
Lu 4d 0.667 0.333 0.000
Lu 6g 0.760 0.760 0.750
Ge 6g 0.394 0.394 0.750
Lu has 14 or 15 neighbours at 2.79–3.59 Å; Ge has 9 neighbours at 2.79–3.26 Å.

VASP's OSZICAR for Lu5Ge3 at 5 GPa, and the stress from its OUTCAR, to which the script adds a correction for the finite basis (the Pulay stress):
       N       E                     dE             d eps       ncg     rms          rms(c)
DAV:   1    -0.467964079241E+03   -0.46796E+03   -0.58560E+00  9376   0.136E+01    0.198E+00
DAV:   2    -0.467904651980E+03    0.59427E-01   -0.93089E-01 10424   0.788E+00    0.828E-01
DAV:   3    -0.467933607988E+03   -0.28956E-01   -0.22562E-01 11912   0.229E+00    0.107E+00
DAV:   4    -0.467934794643E+03   -0.11867E-02   -0.28898E-02 13600   0.802E-01    0.137E+00
DAV:   5    -0.467947530212E+03   -0.12736E-01   -0.23459E-02 10584   0.233E+00    0.210E-01
DAV:   6    -0.467949398801E+03   -0.18686E-02   -0.82807E-03 10384   0.674E-01    0.199E-01
DAV:   7    -0.467949294990E+03    0.10381E-03   -0.15074E-03 10992   0.220E-01    0.157E-01
DAV:   8    -0.467949218015E+03    0.76975E-04   -0.11153E-03  8912   0.754E-01    0.263E-01
DAV:   9    -0.467949961030E+03   -0.74301E-03   -0.19737E-03  9304   0.155E+00    0.411E-02
DAV:  10    -0.467950416421E+03   -0.45539E-03   -0.16861E-03  9472   0.230E-01    0.697E-02
DAV:  11    -0.467950397352E+03    0.19069E-04   -0.43311E-04  8672   0.149E-01    0.523E-02
DAV:  12    -0.467950386007E+03    0.11345E-04   -0.88275E-05  9400   0.275E-02    0.501E-02
DAV:  13    -0.467950410390E+03   -0.24383E-04   -0.14436E-05  5800   0.318E-02    0.589E-02
DAV:  14    -0.467950311403E+03    0.98987E-04   -0.47473E-05  7176   0.810E-02    0.418E-02
DAV:  15    -0.467950225456E+03    0.85946E-04   -0.12570E-04  9800   0.954E-02    0.130E-02
DAV:  16    -0.467950238678E+03   -0.13222E-04   -0.60518E-05  7632   0.429E-02    0.103E-02
DAV:  17    -0.467950237610E+03    0.10681E-05   -0.47440E-06  4544   0.145E-02
   1 F= -.46795024E+03 E0= -.46793238E+03  d E =-.357089E-01
  in kB      44.76229    44.76229    45.61273    -0.00000    -0.00000    -0.00000
  external pressure =       45.05 kB  Pullay stress =        0.00 kB

Lu at 5 GPa, as DFT relaxed it:
P63/mmc; a 3.406, b 3.406, c 5.237, α 90.0, β 90.0, γ 120.0
Lu 2c 0.333 0.667 0.250
Lu has 12 neighbours at 3.27–3.41 Å.

VASP's OSZICAR for Lu at 5 GPa, and the stress from its OUTCAR, to which the script adds a correction for the finite basis (the Pulay stress):
       N       E                     dE             d eps       ncg     rms          rms(c)
DAV:   1    -0.745265797109E+02   -0.74527E+02   -0.63064E-01  6752   0.592E+00    0.698E-01
DAV:   2    -0.745159143873E+02    0.10665E-01   -0.79902E-02  7376   0.313E+00    0.217E-01
DAV:   3    -0.745187066445E+02   -0.27923E-02   -0.55744E-03  6848   0.455E-01    0.171E-01
DAV:   4    -0.745209822718E+02   -0.22756E-02   -0.20117E-03  7880   0.245E-01    0.621E-02
DAV:   5    -0.745211495085E+02   -0.16724E-03   -0.10135E-04  6488   0.849E-02    0.222E-02
DAV:   6    -0.745212030147E+02   -0.53506E-04   -0.14127E-05  7024   0.217E-02    0.347E-03
DAV:   7    -0.745211905688E+02    0.12446E-04   -0.18661E-06  5784   0.767E-03    0.132E-03
DAV:   8    -0.745211908142E+02   -0.24538E-06   -0.12350E-07  3496   0.283E-03
   1 F= -.74521191E+02 E0= -.74513133E+02  d E =-.161159E-01
  in kB      47.04330    47.04330    53.92745    -0.00000     0.00000    -0.00000
  external pressure =       49.34 kB  Pullay stress =        0.00 kB

Lu2Au at 5 GPa, as DFT relaxed it:
Pnma; a 6.693, b 4.723, c 8.590, α 90.0, β 90.0, γ 90.0
Lu 4c 0.845 0.750 0.423
Lu 4c 0.484 0.750 0.684
Au 4c 0.260 0.750 0.400
Lu has 12 or 13 neighbours at 2.78–3.95 Å; Au has 7 neighbours at 2.78–3.00 Å.

VASP's OSZICAR for Lu2Au at 5 GPa, and the stress from its OUTCAR, to which the script adds a correction for the finite basis (the Pulay stress):
       N       E                     dE             d eps       ncg     rms          rms(c)
DAV:   1    -0.504609071996E+03   -0.50461E+03   -0.55035E+00 17664   0.401E+01    0.105E+01
DAV:   2    -0.504346571044E+03    0.26250E+00   -0.83435E-01 17832   0.264E+01    0.430E+00
DAV:   3    -0.504399211379E+03   -0.52640E-01   -0.64439E-01 20520   0.102E+01    0.881E-01
DAV:   4    -0.504444936882E+03   -0.45726E-01   -0.44644E-01 19144   0.470E+00    0.511E-01
DAV:   5    -0.504455019637E+03   -0.10083E-01   -0.11487E-01 18584   0.175E+00    0.433E-01
DAV:   6    -0.504457770059E+03   -0.27504E-02   -0.20537E-02 16008   0.234E+00    0.138E-01
DAV:   7    -0.504459273199E+03   -0.15031E-02   -0.92759E-03 16376   0.898E-01    0.844E-02
DAV:   8    -0.504459952246E+03   -0.67905E-03   -0.59616E-03 18040   0.678E-01    0.385E-02
DAV:   9    -0.504459985456E+03   -0.33210E-04   -0.25846E-03 19600   0.247E-01    0.315E-02
DAV:  10    -0.504460021930E+03   -0.36474E-04   -0.79033E-04 14376   0.920E-02    0.264E-02
DAV:  11    -0.504460027719E+03   -0.57883E-05   -0.96014E-05 14104   0.480E-02    0.233E-02
DAV:  12    -0.504459999508E+03    0.28210E-04   -0.63592E-06  7552   0.738E-02    0.178E-02
DAV:  13    -0.504459978097E+03    0.21412E-04   -0.70573E-05 13912   0.174E-01    0.973E-03
DAV:  14    -0.504459986326E+03   -0.82290E-05   -0.58933E-05 12064   0.506E-02    0.105E-02
DAV:  15    -0.504459985488E+03    0.83778E-06   -0.12430E-05  9072   0.229E-02
   1 F= -.50445999E+03 E0= -.50444123E+03  d E =-.375123E-01
  in kB      53.20231    57.39312    51.59730     0.00000     0.00000     0.00000
  external pressure =       54.06 kB  Pullay stress =        0.00 kB
